# Phonons of B2O3 in DFT: ZrBClO3

Calculated with VASP (r²SCAN+rVV10) and phonopy.

## The displacements

| Run | Atom | Displacement (Å) | Energy above the undisplaced cell (meV) | Restoring force over displacement (eV/Å²) | Electronic steps |
| --- | --- | --- | --- | --- | --- |
| 1 | B 1 | 0.0000 0.0000 −0.0200 | 7.11 | 34.348 | 9 |
| 2 | B 1 | 0.0100 −0.0173 0.0000 | 11.03 | 54.393 | 9 |
| 3 | B 1 | −0.0100 −0.0173 0.0000 | 7.84 | 37.397 | 9 |
| 4 | O 25 | 0.0000 0.0000 −0.0200 | 4.12 | 19.639 | 9 |
| 5 | O 25 | 0.0100 −0.0173 0.0000 | 3.92 | 18.392 | 9 |
| 6 | O 25 | −0.0100 −0.0173 0.0000 | 7.43 | 36.210 | 9 |
| 7 | O 37 | 0.0100 −0.0173 0.0000 | 6.48 | 30.886 | 9 |
| 8 | O 37 | 0.0000 0.0000 −0.0200 | 7.54 | 36.458 | 9 |
| 9 | B 1 | 0.0000 0.0000 0.0200 | 7.01 | 33.800 | 9 |
| 10 | B 1 | −0.0100 0.0173 0.0000 | 10.51 | 50.870 | 9 |
| 11 | B 1 | 0.0100 0.0173 0.0000 | 7.96 | 39.095 | 9 |
| 12 | O 25 | 0.0000 0.0000 0.0200 | 4.34 | 20.150 | 9 |
| 13 | O 25 | −0.0100 0.0173 0.0000 | 3.96 | 18.516 | 9 |
| 14 | O 25 | 0.0100 0.0173 0.0000 | 7.25 | 34.708 | 9 |
| 15 | O 37 | −0.0100 0.0173 0.0000 | 6.66 | 32.353 | 9 |
| 16 | O 37 | 0.0000 0.0000 0.0200 | 7.54 | 36.464 | 9 |

## The run that the report quotes

```
DAV:   3    -0.537456843825E+03   -0.14801E-02   -0.14819E-01  5960   0.141E+00    0.636E-01
DAV:   4    -0.537461441225E+03   -0.45974E-02   -0.47617E-02  5960   0.120E+00    0.400E-01
DAV:   5    -0.537457791855E+03    0.36494E-02   -0.14747E-02  6000   0.567E-01    0.452E-02
DAV:   6    -0.537457963707E+03   -0.17185E-03   -0.64455E-04  5464   0.902E-02    0.284E-02
DAV:   7    -0.537457966751E+03   -0.30442E-05   -0.22422E-05  5744   0.246E-02    0.132E-02
DAV:   8    -0.537457963292E+03    0.34593E-05   -0.17165E-05  5944   0.211E-02    0.437E-03
DAV:   9    -0.537457962010E+03    0.12821E-05   -0.97077E-07  2712   0.661E-03
   1 F= -.53745796E+03 E0= -.53745796E+03  d E =-.538094E-31
```

```
  FREE ENERGIE OF THE ION-ELECTRON SYSTEM (eV)
  ---------------------------------------------------
  free  energy   TOTEN  =      -537.45796201 eV

  energy  without entropy=     -537.45796201  energy(sigma->0) =     -537.45796201
 POSITION                                       TOTAL-FORCE (eV/Angst)
 -----------------------------------------------------------------------------------
     -2.95072     -6.90503     -3.22102        -0.524399      0.954667     -0.059390
      1.36136     -6.88771     -3.22102         0.018549      0.004090      0.002794
     -0.79968    -10.63073     -3.22102         0.022296     -0.050795     -0.006606
     -0.79968     -3.14468     -3.22102        -0.008668     -0.008545     -0.002272
     -2.32353     -5.22118     -5.96109        -0.019875     -0.002211      0.008345
      1.99854     -5.22118     -5.96109         0.011184     -0.010213      0.006286
     -0.16250     -8.96420     -5.96109         0.015213     -0.004927     -0.003597
     -0.16250     -1.47815     -5.96109        -0.007915      0.011632      0.000056
     -1.19887     -6.60626     -0.48095        -0.025449      0.037943      0.008535
      3.12321     -6.60626     -0.48095         0.005687      0.005911     -0.003152
      0.96217    -10.34929     -0.48095         0.006363     -0.016429     -0.004904
      0.96217     -2.86323     -0.48095        -0.009753     -0.011747      0.003660
     -0.16250    -13.49396     -4.99918         0.057174     -0.037850      0.056325
     -0.16250     -6.00791     -4.99918        -0.003428      0.013853     -0.009871
     -2.32353     -9.75094     -4.99918        -0.003282     -0.024669     -0.027468
      1.99854     -9.75094     -4.99918         0.007471     -0.001039      0.001732
     -0.79968    -11.82743     -7.73926         0.005423     -0.010634     -0.000848
     -0.79968     -4.34138     -7.73926        -0.005202     -0.004532      0.001327
     -2.96072     -8.08441     -7.73926        -0.006610      0.009183      0.008789
      1.36136     -8.08441     -7.73926         0.009738     -0.001810     -0.000980
      0.96217    -12.10888     -2.25912         0.027846     -0.115922     -0.039164
      0.96217     -4.62283     -2.25912        -0.006507     -0.004527     -0.004305
     -1.19887     -8.36585     -2.25912         0.126962     -0.061212      0.086185
      3.12321     -8.36585     -2.25912        -0.004007      0.014640      0.000285
      0.63626    -12.71850     -5.79562         0.010366      0.011447     -0.020140
      0.63626     -5.23245     -5.79562        -0.004054     -0.001095     -0.002241
     -1.52478     -8.97547     -5.79562        -0.008136      0.003674      0.006196
      2.79730     -8.97547     -5.79562         0.000120     -0.002579     -0.005802
     -0.10878    -11.80487     -3.05556        -0.032960      0.041310     -0.012390
     -0.10878     -4.31881     -3.05556         0.006759      0.002596     -0.003041
     -2.26982     -8.06184     -3.05556         0.251998     -0.454531      0.044934
      2.05226     -8.06184     -3.05556        -0.007483     -0.000749     -0.002956
     -0.52749    -12.90691     -0.31549        -0.005562      0.001380      0.001574
     -0.52749     -5.42085     -0.31549         0.003885     -0.008208     -0.003256
     -2.68853     -9.16388     -0.31549         0.005669      0.003768     -0.015707
      1.63355     -9.16388     -0.31549        -0.001900      0.006263     -0.001179
     -3.99567     -6.92070     -4.11010         0.136698     -0.079540      0.089516
      0.32641     -6.92070     -4.11010        -0.010156     -0.008456      0.003965
     -1.83463    -10.66373     -4.11010        -0.007919      0.018357      0.001681
     -1.83463     -3.17767     -4.11010         0.002888      0.005856     -0.000990
      2.48745     -4.30838     -6.85017        -0.002996      0.004786     -0.000003
     -1.83463     -4.30838     -6.85017         0.006358      0.001464     -0.002236
      0.32641     -0.56535     -6.85017         0.006098     -0.006327     -0.006120
      0.32641     -8.05141     -6.85017        -0.005254     -0.001042      0.001808
      1.50822    -11.22908     -1.37003        -0.000589      0.028183      0.015709
      1.50822     -3.74303     -1.37003         0.001442      0.006474      0.000728
     -0.65282     -7.48606     -1.37003        -0.021912     -0.034391     -0.043986
      3.66926     -7.48606     -1.37003        -0.003011     -0.010197      0.001164
     -1.52478     -5.99664     -5.16465         0.014027     -0.010466      0.005346
      2.79730     -5.99664     -5.16465        -0.020087      0.008019     -0.001970
      0.63626     -9.73967     -5.16465        -0.007963      0.004517      0.002886
      0.63626     -2.25361     -5.16465         0.012286     -0.000519      0.011954
     -2.26982     -6.91027     -7.90472         0.006641     -0.009006      0.001563
      2.05226     -6.91027     -7.90472        -0.005048     -0.002927      0.003961
     -0.10878    -10.65330     -7.90472        -0.003099      0.005785      0.004439
     -0.10878     -3.16724     -7.90472         0.005958      0.004096      0.001006
     -2.68853     -5.80823     -2.42458         0.012672     -0.266371     -0.112628
      1.63355     -5.80823     -2.42458        -0.004439     -0.001342      0.004272
     -0.52749     -9.55126     -2.42458        -0.028666      0.052958      0.006004
     -0.52749     -2.06520     -2.42458         0.008561      0.001955      0.004180
 -----------------------------------------------------------------------------------
    total drift:                                0.000251     -0.000128      0.000456
```

## Frequencies at the wave vectors that the supercell holds, in THz

(0.500, 0.000, 0.000): 4.42 4.65 4.75 4.83 5.36 5.59 5.94 6.31 6.75 7.51 7.75 7.84 9.17 12.16 13.01 14.46 15.60 15.73 16.22 16.78 17.36 17.99 18.12 18.56 19.06 19.45 20.67 21.24 23.77 25.57 26.87 28.92 32.71 37.39 37.70 37.87 39.04 39.12 40.18 40.39 41.39 42.17 43.00 44.33 44.79

Further known sources of error: the form of the fit or interpolation; the phonons' missing dipole–dipole term.
